# A search for the first reaction for S57: K12Mg4Zn3Sn5F36

Its self-consistent runs, the preliminary ones and those for corrections included. Energies and band edges depend on the cutoff and k-points, and different programs and functionals share no zero
| Program | Functional | Cutoff (eV) | Cell | Å³/atom | k-points | Energy (eV) | Pressure (GPa) | Largest force (eV/Å) |
| --- | --- | --- | --- | --- | --- | --- | --- | --- |
| VASP | r2scan+rvv10 (spin) | 500 | K1Mg1F3 | 12.656 | 10 | −38.78097 |  | 0.0000 |
| VASP | r2scan+rvv10 | 600 | K1Mg1F3 | 12.374 | 8 | −38.78333 | −0.049 | 0.0000 |
| VASP | r2scan+rvv10 | 600 | K1Mg1F3 | 12.374 | 28 | −38.78333 | −0.046 | 0.0000 |
| VASP | r2scan+rvv10 (spin) | 500 | K8Sn8F24 | 18.954 | 6 | −436.73153 |  | 0.0994 |
| VASP | r2scan+rvv10 | 600 | K8Sn8F24 | 17.909 | 6 | −436.90097 | 0.053 | 0.0091 |
| VASP | r2scan+rvv10 | 600 | K8Sn8F24 | 17.909 | 19 | −436.89854 | −0.020 | 0.0091 |
| VASP | r2scan+rvv10 (spin) | 500 | K1Zn1F3 | 13.207 | 10 | −39.43371 |  | 0.0000 |
| VASP | r2scan+rvv10 | 600 | K1Zn1F3 | 13.108 | 8 | −39.42547 | −0.063 | 0.0000 |
| VASP | r2scan+rvv10 | 600 | K1Zn1F3 | 13.108 | 28 | −39.42582 | −0.052 | 0.0000 |
| VASP | r2scan+rvv10 (spin) | 500 | K8H16F24 | 12.504 | 6 | −294.18712 |  | 0.2190 |
| VASP | r2scan+rvv10 | 600 | K8H16F24 | 11.723 | 5 | −294.34053 | −0.048 | 0.0217 |
| VASP | r2scan+rvv10 | 600 | K8H16F24 | 11.723 | 12 | −294.34005 | −0.096 | 0.0252 |
| VASP | r2scan+rvv10 (spin) | 500 | K2H2F4 | 13.261 | 12 | −54.07195 |  | 0.0309 |
| VASP | r2scan+rvv10 | 600 | K2H2F4 | 12.901 | 6 | −54.07648 | −0.040 | 0.0011 |
| VASP | r2scan+rvv10 | 600 | K2H2F4 | 12.901 | 27 | −54.07661 | −0.019 | 0.0011 |
| VASP | r2scan+rvv10 (spin) | 500 | K6Sn12F30 | 18.760 | 6 | −551.45131 |  | 0.1247 |
| VASP | r2scan+rvv10 | 600 | K6Sn12F30 | 17.874 | 3 | −551.67979 | 0.027 | 0.0350 |
| VASP | r2scan+rvv10 | 600 | K6Sn12F30 | 17.874 | 14 | −551.67996 | 0.014 | 0.0347 |
| VASP | r2scan+rvv10 (spin) | 500 | K2Zn2F6 | 13.217 | 13 | −78.87913 |  | 0.0115 |
| VASP | r2scan+rvv10 | 600 | K2Zn2F6 | 13.086 | 8 | −78.85438 | 0.080 | 0.0015 |
| VASP | r2scan+rvv10 | 600 | K2Zn2F6 | 13.086 | 33 | −78.85469 | 0.093 | 0.0014 |
| VASP | r2scan+rvv10 (spin) | 500 | K8H20F28 | 12.094 | 6 | −333.19923 |  | 0.2136 |
| VASP | r2scan+rvv10 | 600 | K8H20F28 | 11.445 | 4 | −333.36680 | −0.038 | 0.0166 |
| VASP | r2scan+rvv10 | 600 | K8H20F28 | 11.445 | 14 | −333.36741 | −0.084 | 0.0165 |
